# A comparison of magnetic orders under pressure for F1-2: Ca2Mn2Al6Fe5HgO20

Its self-consistent runs, the preliminary ones and those for corrections included. Energies and band edges depend on the program, functional, cutoff and k-points
| Program | Functional | Cutoff (eV) | Cell | Å³/atom | k-points | Energy (eV) | Pressure (GPa) | Largest force (eV/Å) |
| --- | --- | --- | --- | --- | --- | --- | --- | --- |
| Our DFT code | r2scan+rvv10 (spin) | 500 | Ca2Hg1Mn2Fe5Al6O20 | 11.485 | 58 | −62340.52245 | −1.237 | 0.0013 |
| Our DFT code | r2scan+rvv10 (spin) | 500 | Ca2Hg1Mn2Fe5Al6O20 | 11.600 | 58 | −62340.46151 | −2.608 | 0.0015 |
| Our DFT code | r2scan+rvv10 (spin) | 500 | Ca2Hg1Mn2Fe5Al6O20 | 11.600 | 58 | −62340.45047 | −2.574 | 0.0015 |
| Our DFT code | r2scan+rvv10 (spin) | 500 | Ca2Hg1Mn2Fe5Al6O20 | 11.600 | 58 | −62340.46500 | −2.546 | 0.0020 |
| Our DFT code | r2scan+rvv10 (spin) | 500 | Ca2Hg1Mn2Fe5Al6O20 | 11.485 | 58 | −62340.51569 | −1.233 | 0.0017 |
| Our DFT code | r2scan+rvv10 (spin) | 500 | Ca2Hg1Mn2Fe5Al6O20 | 11.485 | 58 | −62340.51475 | −1.271 | 0.0020 |
| Our DFT code | r2scan+rvv10 (spin) | 500 | Ca2Hg1Mn2Fe5Al6O20 | 11.485 | 58 | −62340.50375 | −1.246 | 0.0010 |
| Our DFT code | r2scan+rvv10 (spin) | 500 | Ca2Hg1Mn2Fe5Al6O20 | 11.257 | 58 | −62340.51362 | 1.624 | 0.0014 |
| Our DFT code | r2scan+rvv10 (spin) | 500 | Ca2Hg1Mn2Fe5Al6O20 | 11.717 | 58 | −62340.38858 | −3.852 | 0.0025 |
| Our DFT code | r2scan+rvv10 (spin) | 500 | Ca2Hg1Mn2Fe5Al6O20 | 11.257 | 127 | −62340.51366 | 1.624 | 0.0014 |
| Our DFT code | r2scan+rvv10 (spin) | 500 | Ca2Hg1Mn2Fe5Al6O20 | 11.485 | 127 | −62340.52247 | −1.237 | 0.0014 |
| Our DFT code | r2scan+rvv10 (spin) | 500 | Ca2Hg1Mn2Fe5Al6O20 | 11.717 | 127 | −62340.38861 | −3.852 | 0.0024 |
| Our DFT code | r2scan+rvv10 (spin) | 500 | Ca2Hg1Mn2Fe5Al6O20 | 11.257 | 127 | −62339.14706 | 2.953 | 1.1496 |
| Our DFT code | r2scan+rvv10 (spin) | 500 | Ca2Hg1Mn2Fe5Al6O20 | 11.485 | 127 | −62339.22585 | 0.029 | 1.1295 |
| Our DFT code | r2scan+rvv10 (spin) | 500 | Ca2Hg1Mn2Fe5Al6O20 | 11.717 | 127 | −62339.16259 | −2.646 | 1.1107 |
